# Local structure and the atoms' vibrations: ZnFeNiI6, polymorph S188

The nominal charges in ZnFeNiI6 are Zn +2, Fe +2, Ni +2 and I -1.

Local structure and the atoms' vibrations of polymorph S188: near contacts, from the learned potential's harmonic phonons
| Pair | Contacts in the primitive cell | Mean length (Å) | Static variance (Å²) | Thermal σ² at 20 K (Å²) | At 300 K | Range of lengths (Å) | Range of σ² at 300 K |
| --- | --- | --- | --- | --- | --- | --- | --- |
| Fe–I | 12 | 2.829 | 0.0000 | 0.0033 | 0.0119 | 2.824 to 2.836 | 0.0115 to 0.0123 |
| Ni–I | 12 | 2.768 | 0.0000 | 0.0032 | 0.0114 | 2.761 to 2.778 | 0.0109 to 0.0121 |
| Zn–I | 8 | 2.599 | 0.0001 | 0.0022 | 0.0057 | 2.589 to 2.610 | 0.0053 to 0.0061 |

The atoms' vibrations in S188, where β is the reduced partition function ratio for a nominal isotope one unit heavier than the element's mean mass
| Element | Kinetic energy at 300 K (meV) | Mean force constant (N/m) | 1000 ln β per mass unit at 300 K | At 600 K |
| --- | --- | --- | --- | --- |
| Fe | 40.16 | 62 | 0.94 | 0.24 |
| Ni | 40.22 | 68 | 0.94 | 0.24 |
| Zn | 40.65 | 99 | 1.09 | 0.28 |
| I | 39.47 | 70 | 0.21 | 0.05 |

Limits and warnings
The motion is harmonic, so the peaks are symmetric. These values have no error bar of their own. In a shaken cell the potential's harmonic forces are 1.01 times r²SCAN+rVV10's (with 2 of the cell's spins up and 2 down, and U = 2.20 eV on Fe and 2.30 eV on Ni, from the calculation of U), and σ² goes as the inverse square root of that ratio when cold and as its inverse when hot.
The potential has no spins, so magnetic order, its heat capacity and its coupling to the lattice are left out.
In S188 43% of the rms force at 600 K isn't harmonic, so its values at that temperature and above are rough.
No separate long-range electric term is added to the phonons, so the splitting of longitudinal from transverse optical modes is missing at Γ and rough near it.

Wall time and hardware
The phonons, the pair distributions and the neutron spectra together, in the learned potential, for S188 (18 atoms in the cell): 6 s on one H100 and 20 CPU cores, both shared with up to five other calculations.
